# A shear to the peak of the stress for S1: KAsPo3

Its self-consistent runs. More runs aren't shown, and the results use them
| Program | Functional | Cutoff (eV) | Cell | Å³/atom | k-points | Energy (eV) | Pressure (GPa) | Largest force (eV/Å) |
| --- | --- | --- | --- | --- | --- | --- | --- | --- |
| Our DFT code | r2scan+rvv10 | 500 | K2As2Po6 | 37.438 | 114 | −114224.63960 | −0.266 | 0.0012 |
| Our DFT code | r2scan+rvv10 | 500 | K2As2Po6 | 37.438 | 114 | −114224.62677 | −0.246 | 0.0010 |
| Our DFT code | r2scan+rvv10 | 500 | K2As2Po6 | 37.438 | 114 | −114224.63824 | −0.103 | 0.0006 |
| Our DFT code | r2scan+rvv10 | 500 | K2As2Po6 | 37.202 | 114 | −114224.63022 | −0.040 | 0.0008 |
| Our DFT code | r2scan+rvv10 | 500 | K2As2Po6 | 37.238 | 114 | −114224.63499 | −0.008 | 0.0016 |
| Our DFT code | r2scan+rvv10 | 500 | K2As2Po6 | 37.234 | 114 | −114224.63552 | 0.000 | 0.0005 |
| Our DFT code | r2scan+rvv10 | 500 | K2As2Po6 | 37.427 | 114 | −114224.60874 | −0.014 | 0.0012 |
| Our DFT code | r2scan+rvv10 | 500 | K2As2Po6 | 37.394 | 114 | −114224.60892 | 0.003 | 0.0019 |
| Our DFT code | r2scan+rvv10 | 500 | K2As2Po6 | 37.554 | 114 | −114224.57129 | −0.012 | 0.0017 |
| Our DFT code | r2scan+rvv10 | 500 | K2As2Po6 | 37.511 | 114 | −114224.57152 | −0.005 | 0.0007 |
| Our DFT code | r2scan+rvv10 | 500 | K2As2Po6 | 37.487 | 114 | −114224.57160 | 0.000 | 0.0012 |
| Our DFT code | r2scan+rvv10 | 500 | K2As2Po6 | 37.579 | 114 | −114224.53114 | −0.011 | 0.0016 |
| Our DFT code | r2scan+rvv10 | 500 | K2As2Po6 | 37.521 | 114 | −114224.53152 | 0.004 | 0.0009 |
| Our DFT code | r2scan+rvv10 | 500 | K2As2Po6 | 37.518 | 114 | −114224.53160 | 0.003 | 0.0012 |
